# Phonons of SrN2 in DFT: Rb2Sr2AsN

Calculated with VASP (r²SCAN+rVV10) and phonopy.

## The displacements

| Run | Atom | Displacement (Å) | Energy above the undisplaced cell (meV) | Restoring force over displacement (eV/Å²) | Electronic steps |
| --- | --- | --- | --- | --- | --- |
| 1 | N 1 | −0.0072 0.0144 −0.0119 | 4.88 | 22.034 | 16 |
| 2 | Sr 41 | −0.0072 0.0144 −0.0119 | 1.43 | 6.693 | 17 |
| 3 | N 1 | 0.0072 −0.0144 0.0119 | 4.04 | 21.342 | 17 |
| 4 | Sr 41 | 0.0072 −0.0144 0.0119 | 1.43 | 6.653 | 17 |

## The run that the report quotes

```
DAV:  10    -0.791652371711E+03   -0.30090E-03   -0.19292E-03 10392   0.144E-01    0.133E-01
DAV:  11    -0.791652172760E+03    0.19895E-03   -0.46602E-04 10440   0.104E-01    0.676E-02
DAV:  12    -0.791652138102E+03    0.34658E-04   -0.24765E-04 11456   0.497E-02    0.462E-02
DAV:  13    -0.791652128152E+03    0.99495E-05   -0.43116E-05  8960   0.220E-02    0.283E-02
DAV:  14    -0.791652141154E+03   -0.13002E-04   -0.74951E-05  9896   0.228E-02    0.376E-02
DAV:  15    -0.791652132217E+03    0.89375E-05   -0.58390E-05  9736   0.259E-02    0.142E-02
DAV:  16    -0.791652130794E+03    0.14221E-05   -0.51299E-06  6072   0.909E-03
   1 F= -.79165213E+03 E0= -.79156988E+03  d E =-.164504E+00
```

```
  FREE ENERGIE OF THE ION-ELECTRON SYSTEM (eV)
  ---------------------------------------------------
  free  energy   TOTEN  =      -791.65213079 eV

  energy  without entropy=     -791.48762692  energy(sigma->0) =     -791.56987886
 POSITION                                       TOTAL-FORCE (eV/Angst)
 -----------------------------------------------------------------------------------
     -0.00719      0.01438     -2.52204         0.035024     -0.070142      0.665493
      7.56831     -3.78415     -2.51014         0.004315      0.001163      0.040624
      3.78415     -3.78415     -2.51014        -0.002253      0.001557      0.036247
      3.78415      7.56831     -2.51014        -0.000527      0.004956      0.049539
     -0.00000      7.56831     -2.51014         0.001705      0.002180      0.035042
      0.00000      3.78415     -2.51014        -0.000258     -0.004391      0.037308
      7.56831      0.00000     -2.51014         0.001440     -0.001257      0.031196
      3.78415      0.00000     -2.51014        -0.004922      0.001120      0.046262
     -0.00000      0.00000     -8.77346        -0.000106      0.000091      0.019770
      3.78415      3.78415     -2.51014        -0.001225     -0.001757      0.032073
      1.89208     -1.89208     -5.64180        -0.004262      0.003680      0.048019
      5.67623      1.89208      0.62152         0.004214      0.002813      0.045109
      1.89208      1.89208      0.62152        -0.000094     -0.001759      0.044012
      9.46038     -1.89208      0.62152        -0.000103     -0.000582      0.041598
      1.89208      5.67623     -5.64180         0.000226     -0.000468      0.031172
      1.89208      1.89208     -5.64180        -0.001725     -0.003487      0.044813
      5.67623      5.67623      0.62152         0.002023     -0.002420      0.044645
      5.67623     -1.89208     -5.64180         0.000240     -0.000458      0.031208
     -1.89208      5.67623     -5.64180        -0.002691      0.001693      0.051230
      5.67623      1.89208     -5.64180         0.002141      0.000904      0.046165
      9.46038     -1.89208     -0.62152         0.003541     -0.004589     -0.042367
      5.67623     -1.89208     -0.62152         0.000026      0.000090     -0.031319
     -1.89208      5.67623     -6.88484        -0.008231      0.007386     -0.062575
      5.67623      1.89208     -6.88484         0.007629      0.005752     -0.053878
      1.89208      1.89208     -6.88484        -0.001837     -0.001884     -0.037478
      1.89208     -1.89208     -6.88484        -0.000578      0.000098     -0.041757
      5.67623      1.89208     -0.62152         0.000908      0.001680     -0.038600
      1.89208      1.89208     -0.62152        -0.004196     -0.006021     -0.048610
      5.67623      5.67623     -0.62152         0.003019     -0.002803     -0.036985
      1.89208      5.67623     -0.62152        -0.000136      0.000099     -0.031362
     -0.00000      0.00000     -3.75318        -0.012119      0.024135     -0.616960
      7.56831     -3.78415     -3.75318         0.002897     -0.002578     -0.040903
      3.78415     -3.78415     -3.75318        -0.003660      0.003775     -0.035813
      3.78415      7.56831     -3.75318         0.001075      0.005417     -0.048044
     -0.00000      7.56831     -3.75318         0.002163      0.002927     -0.034073
      0.00000      3.78415     -3.75318         0.001532     -0.001964     -0.038007
      7.56831      0.00000     -3.75318        -0.000388      0.000437     -0.030450
      3.78415      0.00000     -3.75318        -0.004461     -0.002764     -0.045176
     -0.00000      0.00000    -10.01650        -0.000229      0.000363     -0.030952
      3.78415      3.78415     -3.75318        -0.001286     -0.000600     -0.031930
      0.00000      0.00000      0.00000        -0.005639      0.012133     -0.005365
      3.78415      3.78415     -6.26332        -0.001695     -0.000575     -0.000248
      0.00000      3.78415     -6.26332        -0.002180      0.002913     -0.000689
      3.78415      7.56831     -0.00000         0.000642     -0.001285     -0.000166
      3.78415      0.00000     -6.26332         0.002022      0.001477     -0.000087
      3.78415     -3.78415     -6.26332        -0.001360      0.002456     -0.000199
      7.56831     -0.00000     -0.00000         0.001042     -0.001562      0.000549
      3.78415      0.00000     -0.00000         0.001807      0.000685     -0.000152
     -0.00000      0.00000     -6.26332         0.002458     -0.005016     -0.023348
      3.78415      3.78415      0.00000        -0.002194     -0.000980      0.000005
      1.89208     -1.89208     -3.13166         0.019381     -0.018779      0.001062
      5.67623      1.89208      3.13166        -0.025730     -0.024606     -0.001384
      1.89208      1.89208     -9.39498         0.001571      0.001339     -0.001139
      5.67623      5.67623     -3.13166        -0.001690      0.001565     -0.000994
      1.89208      5.67623     -3.13166         0.000719      0.000164     -0.000004
      1.89208      1.89208     -3.13166         0.030971      0.032190     -0.003979
      5.67623      5.67623      3.13166        -0.038693      0.038790     -0.006995
      5.67623     -1.89208     -3.13166         0.000560      0.000492      0.000000
      1.89208     -1.89208     -9.39498         0.001324     -0.002114     -0.000661
      5.67623      1.89208     -3.13166        -0.002146     -0.001676     -0.000491
 -----------------------------------------------------------------------------------
    total drift:                                0.000006     -0.000104      0.000679
```

## Frequencies at the wave vectors that the supercell holds, in THz

(−0.200, −0.400, 0.300): 2.50 2.72 3.52 7.20 8.15 8.23 11.11 11.52 42.10

(−0.100, 0.300, −0.350): 2.90 3.43 4.63 7.38 7.84 9.53 10.88 11.50 42.10

(0.000, 0.000, 0.500): 3.33 3.33 4.68 6.90 6.90 7.90 11.37 11.37 39.57

(0.200, 0.400, 0.200): 3.38 3.50 4.04 7.15 7.63 8.18 11.22 11.80 40.03

(0.500, 0.500, −0.250): 3.47 3.47 4.51 7.44 7.44 9.43 11.98 11.98 40.40
